# A swap for S10: BeCr2Pt2F12

Its self-consistent runs, the preliminary ones and those for corrections included. Energies and band edges depend on the cutoff and k-points, and different programs and functionals share no zero
| Program | Functional | Cutoff (eV) | Cell | Å³/atom | k-points | Energy (eV) | Pressure (GPa) | Largest force (eV/Å) |
| --- | --- | --- | --- | --- | --- | --- | --- | --- |
| Our DFT code | r2scan+rvv10 (spin) | 500 | Be2Pt4Cr4F24 | 11.852 | 13 | −83288.85853 | −0.428 | 0.1286 |
| Our DFT code | r2scan+rvv10 (spin) | 500 | Be2Pt4Cr4F24 | 11.839 | 26 | −83288.86844 | −0.001 | 0.0131 |
| Our DFT code | r2scan+rvv10 (spin) | 500 | Be2Pt4Cr4F24 | 11.839 | 68 | −83288.86841 | −0.001 | 0.0130 |
| Our DFT code | r2scan+rvv10 (spin) | 500 | Be2Pt4Cr4F24 | 11.839 | 50 | −83288.86843 | −0.001 | 0.0131 |
| Our DFT code | r2scan+rvv10 (spin) | 500 | Be8Pt16Cr16F96 | 11.839 | 7 | −333153.14843 | 0.427 | 0.0116 |
| Our DFT code | r2scan+rvv10 (spin) | 500 | Be8Pt16Cr16F96 | 11.839 | 7 | −333153.15004 | 0.423 | 0.0315 |
| Our DFT code | r2scan+rvv10 (spin) | 500 | Be8Pt16Cr16F96 | 11.839 | 7 | −333153.14467 | 0.434 | 0.1181 |
| Our DFT code | r2scan+rvv10 (spin) | 500 | Be8Pt16Cr16F96 | 11.839 | 7 | −333153.15216 | 0.404 | 0.0167 |
| Our DFT code | r2scan+rvv10 (spin) | 500 | Be8Pt16Cr16F96 | 11.839 | 7 | −333153.15370 | 0.412 | 0.1091 |
| Our DFT code | r2scan+rvv10 (spin) | 500 | Be8Pt16Cr16F96 | 11.839 | 7 | −333152.98107 |  | 0.0869 |
| Our DFT code | r2scan+rvv10 (spin) | 500 | Be8Pt16Cr16F96 | 11.839 | 7 | −333152.97489 | 0.393 | 0.1392 |
| Our DFT code | r2scan+rvv10 (spin) | 500 | Be2Pt4Cr4F24 | 11.839 | 66 | −83288.86843 | −0.001 | 0.0130 |
| Our DFT code | r2scan+rvv10 (spin) | 500 | Be2Pt4Cr4F24 | 11.839 | 50 | −83288.86843 |  |  |
| Our DFT code | r2scan+rvv10 (spin) | 500 | Be2Pt4Cr4F24 | 11.839 | 26 | −83288.86836 | −0.001 | 0.0131 |
| Our DFT code | r2scan+rvv10 (spin) | 500 | Be8Pt16Cr16F96 | 11.839 | 18 | −333153.14741 | 0.426 | 0.0115 |
| Our DFT code | r2scan+rvv10 (spin) | 500 | Be8Pt16Cr16F96 | 11.839 | 18 | −333153.15163 | 0.404 | 0.0185 |
| Our DFT code | r2scan+rvv10 (spin) | 500 | Be8Pt16Cr16F96 | 11.839 | 7 | −333155.47260 | −0.017 | 0.0183 |
